# Phonons of Cs2ReS4 in DFT: Cs3ReS3F

Calculated with VASP (r²SCAN+rVV10) and phonopy.

## The displacements

| Run | Atom | Displacement (Å) | Energy above the undisplaced cell (meV) | Restoring force over displacement (eV/Å²) | Electronic steps |
| --- | --- | --- | --- | --- | --- |
| 1 | Cs 1 | −0.0163 −0.0116 0.0000 | −0.22 | 1.456 | 26 |
| 2 | Cs 1 | 0.0000 0.0000 −0.0200 | 0.05 | 1.300 | 26 |
| 3 | Cs 2 | −0.0163 −0.0116 0.0000 | 0.61 | 2.512 | 25 |
| 4 | Cs 2 | 0.0000 0.0000 −0.0200 | 0.40 | 2.078 | 27 |
| 5 | Re 9 | −0.0163 −0.0116 0.0000 | 7.00 | 32.883 | 28 |
| 6 | Re 9 | 0.0000 0.0000 −0.0200 | 7.74 | 34.530 | 30 |
| 7 | S 13 | −0.0163 −0.0116 0.0000 | 1.50 | 2.846 | 26 |
| 8 | S 13 | 0.0000 0.0000 −0.0200 | 4.60 | 21.732 | 30 |
| 9 | S 14 | −0.0163 −0.0116 0.0000 | 2.86 | 14.467 | 30 |
| 10 | S 14 | 0.0000 0.0000 −0.0200 | 1.10 | 2.620 | 27 |
| 11 | S 15 | 0.0000 −0.0200 0.0000 | 2.87 | 14.607 | 50 |
| 12 | S 15 | −0.0200 0.0000 0.0000 | 1.15 | 5.734 | 40 |
| 13 | S 15 | 0.0000 0.0000 −0.0200 | 0.76 | 5.621 | 40 |
| 14 | Cs 1 | 0.0163 0.0116 0.0000 | 0.86 | 1.453 | 29 |
| 15 | Cs 1 | 0.0000 0.0000 0.0200 | 0.50 | 1.272 | 29 |
| 16 | Cs 2 | 0.0163 0.0116 0.0000 | 0.44 | 2.493 | 26 |
| 17 | Cs 2 | 0.0000 0.0000 0.0200 | 0.49 | 2.129 | 28 |
| 18 | Re 9 | 0.0163 0.0116 0.0000 | 6.19 | 32.813 | 26 |
| 19 | Re 9 | 0.0000 0.0000 0.0200 | 5.74 | 32.549 | 28 |
| 20 | S 13 | 0.0163 0.0116 0.0000 | −0.29 | 2.900 | 26 |
| 21 | S 13 | 0.0000 0.0000 0.0200 | 3.78 | 19.896 | 30 |
| 22 | S 14 | 0.0163 0.0116 0.0000 | 2.81 | 13.652 | 34 |
| 23 | S 14 | 0.0000 0.0000 0.0200 | 0.01 | 2.685 | 32 |
| 24 | S 15 | 0.0000 0.0200 0.0000 | 3.18 | 15.490 | 31 |
| 25 | S 15 | 0.0200 0.0000 0.0000 | 1.19 | 5.766 | 40 |
| 26 | S 15 | 0.0000 0.0000 0.0200 | 1.54 | 5.645 | 40 |

## The run that the report quotes

```
DAV:  24    -0.578676048007E+03   -0.43262E-05   -0.68902E-05  7456   0.229E-02    0.357E-01
DAV:  25    -0.578676059433E+03   -0.11427E-04   -0.12943E-05  8848   0.112E-02    0.195E-01
DAV:  26    -0.578676062789E+03   -0.33559E-05   -0.13134E-06  4448   0.400E-03    0.114E-01
DAV:  27    -0.578676066492E+03   -0.37025E-05   -0.58145E-06  6416   0.684E-03    0.312E-02
DAV:  28    -0.578676067896E+03   -0.14043E-05   -0.28070E-06  5072   0.506E-03    0.245E-02
DAV:  29    -0.578676069212E+03   -0.13159E-05   -0.75804E-07  3840   0.388E-03    0.637E-02
DAV:  30    -0.578676069165E+03    0.47250E-07   -0.32779E-07  3840   0.267E-03
   1 F= -.57867607E+03 E0= -.57864051E+03  d E =-.711130E-01  mag=     4.0000
```

```
  FREE ENERGIE OF THE ION-ELECTRON SYSTEM (eV)
  ---------------------------------------------------
  free  energy   TOTEN  =      -578.67606916 eV

  energy  without entropy=     -578.60495620  energy(sigma->0) =     -578.64051268
 POSITION                                       TOTAL-FORCE (eV/Angst)
 -----------------------------------------------------------------------------------
     -7.08409     -5.35191     -5.19749         0.056436     -0.000000      0.008931
     -0.30893     -1.78397     -4.96890        -0.049011     -0.000000     -0.015306
     -3.35577     -3.53464     -4.37599         0.065223      0.115135     -0.131957
     -3.35577     -0.03330     -4.37599         0.065223     -0.115135     -0.131957
     -8.35589     -3.53464     -1.93098         0.002439     -0.006883      0.024069
     -8.35589     -0.03330     -1.93098         0.002439      0.006883      0.024069
     -5.30906     -1.78397     -1.33808        -0.007194     -0.000000     -0.033462
     -2.08396     -5.35191     -1.10949         0.059117     -0.000000     -0.010821
     -7.91629     -1.78397    -11.50447        -0.058579     -0.000000      0.014643
     -4.69120     -5.35191    -11.27588         0.001283     -0.000000      0.035575
     -1.64436     -7.10258    -10.68297         0.001116     -0.012623     -0.017049
     -1.64436     -3.60124    -10.68297         0.001116      0.012623     -0.017049
     -6.64449     -7.10258     -8.23796         0.002661     -0.012577      0.018909
     -6.64449     -3.60124     -8.23796         0.002661      0.012577      0.018909
     -9.69133     -5.35191     -7.64505         0.000611     -0.000000     -0.036153
     -2.91616     -1.78397     -7.41646        -0.136658     -0.000000     -0.419153
     -6.55758     -1.78397     -5.02185        -0.029651     -0.000000     -0.007915
     -0.35811     -5.35191     -4.17608        -0.002187     -0.000000     -0.003517
     -5.35824     -5.35191     -2.13090         0.006978     -0.000000     -0.001491
     -1.55745     -1.78397     -1.28512        -0.034075     -0.000000     -0.001214
     -8.44281     -5.35191    -11.32883         0.030766     -0.000000     -0.011243
     -4.64202     -1.78397    -10.48305        -0.006950     -0.000000     -0.009640
     -9.64215     -1.78397     -8.43788         0.007272     -0.000000     -0.002885
     -3.44268     -5.35191     -7.59210         0.027677     -0.000000      0.014211
     -2.46549     -1.78397     -5.31367         0.019387     -0.000000      0.729708
     -7.46562     -1.78397     -1.01330         0.028037     -0.000000     -0.043046
     -2.53463     -5.35191    -11.60065        -0.029057     -0.000000      0.033590
     -7.53476     -5.35191     -7.32028        -0.027079     -0.000000     -0.028757
 -----------------------------------------------------------------------------------
    total drift:                                0.000010     -0.000000     -0.000076
```

## Frequencies at the wave vectors that the supercell holds, in THz

Further known sources of error: the electrons' incomplete convergence.
